# Charges and bonding: Ba5VSe4N2, polymorph S4

The nominal charges in Ba5VSe4N2 are Ba +2, V +4, Se -2 and N -3.

Charges and bonding of Ba5VSe4N2 in polymorph S4
Structure: S4 (C2), 48 atoms
Spins: parallel, the lowest order found in this cell; U − J: V 1.8 eV, as calculated in VASP for this composition, chosen within the range tried to match HSE06's moment
Method: Bader basins of the density in r²SCAN+U with rVV10, by critic2

Bader charges (e) and basin volumes (Å³), as each element's mean (± is the change with lighter settings and to HSE06, and at least 0.01)
Ba: +1.42 ± 0.01, nominal charge +2, volume 28.1, sites from +1.40 to +1.44
V: +1.65 ± 0.03, nominal charge +4, volume 10.2
Se: -1.41 ± 0.01, nominal charge -2, volume 41.2, sites from -1.44 to -1.36
N: -1.57 ± 0.01, nominal charge -3, volume 19.6, sites from -1.59 to -1.54
Nominal charges are assumed with the formula, for every polymorph alike, and need not be this structure's oxidation states

Hirshfeld charges (e), as each element's mean
Ba +0.35, V +0.26, Se -0.30, N -0.42

Least density on the line between neighbours (e/Å³), as a mean, with their mean distance and the ELF there
V–N: 1.05 at 1.84 Å, ELF 0.33
V–Se: 0.32 at 2.61 Å, ELF 0.23
Ba–N: 0.21 at 2.80 Å, ELF 0.12
Ba–Se: 0.14 at 3.30 Å, ELF 0.12
Ba–V: 0.11 at 3.26 Å, ELF 0.08
Ba–Ba: 0.03 at 4.43 Å, ELF 0.03

Range of the smooth density's electrostatic energy at the nuclei, among each element's sites (eV; not core levels: no exchange, correlation or one-centre terms)
Ba 0.58, V 0.00, Se 0.57, N 0.25

Moments of 0.1 μB or more, in spheres (radii N 0.78 Å, V 0.78 Å; the spin outside is missed, so projected moments can be larger)
V +0.74, +0.74, +0.74, +0.74; N -0.10, -0.16, -0.16, -0.10, -0.16, -0.10, -0.16, -0.10

Wall time and hardware
r²SCAN+rVV10+U, self-consistent (for the charges), in VASP at 600 eV, 48 atoms of S4 (C2), 4 k-points, 240 bands: 3760 s on 16 CPU cores (AMD EPYC)
r²SCAN+rVV10+U, ELF of converged orbitals (for the charges), in VASP at 600 eV, 48 atoms of S4 (C2), 4 k-points, 240 bands: 29 s on 16 CPU cores (AMD EPYC)
r²SCAN+U, self-consistent (for the charges' error bars), in VASP at 500 eV, 48 atoms of S4 (C2), 3 k-points, 240 bands: 680 s on 16 CPU cores (AMD EPYC)
HSE06, self-consistent from converged r²SCAN+U orbitals (for the charges' error bars), in VASP at 500 eV, 48 atoms of S4 (C2), 3 k-points, 240 bands: 4886 s on 16 CPU cores (AMD EPYC)
Bader basins in critic2, 48 atoms of S4 (C2), grid 96×96×480: 19.4 s with 16 CPU threads (AMD EPYC)
Hirshfeld charges in critic2, 48 atoms of S4 (C2), grid 96×96×480: 35.5 s with 16 CPU threads (AMD EPYC)
